# A search for hops corrected by DFT for F1-1: ScTl8FeBr12Cl2

Its self-consistent runs
| Program | Functional | Cutoff (eV) | Cell | Å³/atom | k-points | Energy (eV) | Pressure (GPa) | Largest force (eV/Å) |
| --- | --- | --- | --- | --- | --- | --- | --- | --- |
| VASP | r2scan+rvv10 (spin, charge +1) | 600 | Tl33Fe4Sc4Br48Cl8 | 30.929 | 1 | −2635.99978 | −0.565 | 0.5804 |
| VASP | r2scan+rvv10 (spin, charge +1) | 600 | Tl33Fe4Sc4Br48Cl8 | 30.929 | 1 | −2636.46855 | −0.413 | 0.2487 |
| VASP | r2scan+rvv10 (spin, charge +1) | 600 | Tl33Fe4Sc4Br48Cl8 | 30.929 | 1 | −2636.54502 | −0.281 | 0.0442 |
| VASP | r2scan+rvv10 (spin, charge +1) | 600 | Tl33Fe4Sc4Br48Cl8 | 30.929 | 1 | −2635.83821 | −0.479 | 0.5293 |
| VASP | r2scan+rvv10 (spin, charge +1) | 600 | Tl33Fe4Sc4Br48Cl8 | 30.929 | 1 | −2636.32988 | −0.313 | 0.2531 |
| VASP | r2scan+rvv10 (spin, charge +1) | 600 | Tl33Fe4Sc4Br48Cl8 | 30.929 | 1 | −2636.39399 | −0.183 | 0.0417 |
| VASP | r2scan+rvv10 (spin, charge +1) | 600 | Tl33Fe4Sc4Br48Cl8 | 30.929 | 1 | −2635.50468 | −0.259 | 0.5705 |
| VASP | r2scan+rvv10 (spin, charge +1) | 600 | Tl33Fe4Sc4Br48Cl8 | 30.929 | 1 | −2635.47706 | 0.042 | 1.0908 |
| VASP | r2scan+rvv10 (spin, charge +1) | 600 | Tl33Fe4Sc4Br48Cl8 | 30.929 | 1 | −2635.82627 | −0.083 | 0.1644 |
| VASP | r2scan+rvv10 (spin, charge +1) | 600 | Tl33Fe4Sc4Br48Cl8 | 30.929 | 1 | −2635.86743 | −0.114 | 0.1203 |
| VASP | r2scan+rvv10 (spin, charge +1) | 600 | Tl33Fe4Sc4Br48Cl8 | 30.929 | 1 | −2635.87262 | −0.108 | 0.1266 |
| VASP | r2scan+rvv10 (spin, charge +1) | 600 | Tl33Fe4Sc4Br48Cl8 | 30.929 | 1 | −2635.31352 | −0.316 | 0.5329 |
| VASP | r2scan+rvv10 (spin, charge +1) | 600 | Tl33Fe4Sc4Br48Cl8 | 30.929 | 1 | −2635.70707 | −0.204 | 0.2781 |
| VASP | r2scan+rvv10 (spin, charge +1) | 600 | Tl33Fe4Sc4Br48Cl8 | 30.929 | 1 | −2635.77224 | −0.112 | 0.0496 |
| VASP | r2scan+rvv10 (spin, charge +1) | 600 | Tl33Fe4Sc4Br48Cl8 | 30.929 | 1 | −2635.77973 | −0.113 | 0.0500 |
| VASP | r2scan+rvv10 (spin, charge +1) | 600 | Tl33Fe4Sc4Br48Cl8 | 30.929 | 1 | −2635.35900 | −0.429 | 0.5131 |
| VASP | r2scan+rvv10 (spin, charge +1) | 600 | Tl33Fe4Sc4Br48Cl8 | 30.929 | 1 | −2635.85975 | −0.247 | 0.2701 |
| VASP | r2scan+rvv10 (spin, charge +1) | 600 | Tl33Fe4Sc4Br48Cl8 | 30.929 | 1 | −2635.92793 | −0.137 | 0.0651 |
| VASP | r2scan+rvv10 (spin, charge +1) | 600 | Tl33Fe4Sc4Br48Cl8 | 30.929 | 1 | −2635.93297 | −0.135 | 0.0636 |
| VASP | r2scan+rvv10 (spin, charge +1) | 600 | Tl33Fe4Sc4Br48Cl8 | 30.929 | 1 | −2635.47896 | −0.467 | 0.5583 |
| VASP | r2scan+rvv10 (spin, charge +1) | 600 | Tl33Fe4Sc4Br48Cl8 | 30.929 | 1 | −2635.95696 | −0.289 | 0.2574 |
| VASP | r2scan+rvv10 (spin, charge +1) | 600 | Tl33Fe4Sc4Br48Cl8 | 30.929 | 1 | −2636.02834 | −0.155 | 0.0591 |
| VASP | r2scan+rvv10 (spin, charge +1) | 600 | Tl33Fe4Sc4Br48Cl8 | 30.929 | 1 | −2636.03526 | −0.161 | 0.0977 |
| VASP | r2scan+rvv10 (spin, charge +1) | 600 | Tl33Fe4Sc4Br48Cl8 | 30.929 | 1 | −2635.19843 | −0.329 | 0.5552 |
| VASP | r2scan+rvv10 (spin, charge +1) | 600 | Tl33Fe4Sc4Br48Cl8 | 30.929 | 1 | −2635.71958 | −0.090 | 0.2495 |
| VASP | r2scan+rvv10 (spin, charge +1) | 600 | Tl33Fe4Sc4Br48Cl8 | 30.929 | 1 | −2635.77747 | −0.033 | 0.0604 |
| VASP | r2scan+rvv10 (spin, charge +1) | 600 | Tl33Fe4Sc4Br48Cl8 | 30.929 | 1 | −2635.77940 | −0.027 | 0.0624 |
